# Thermal expansion and heat capacity: NaCr3Cl8O, polymorph S39

The nominal charges in NaCr3Cl8O are Na +1, Cr +3, Cl -1 and O -2.

The phonons here are calculated in the learned interatomic potential that was used for the structure search.

## Polymorph S39

The structure (P1, 26 atoms) was taken from DFT and relaxed again in the learned potential, since phonons need a structure at rest in the forces that are used. Its volume went from 20.663 to 20.678 Å³ per atom, a change of 0.1%, and the furthest that an atom moved within the cell was 0.020 Å. The conventional cell is then a = 5.846, b = 6.732 and c = 14.811 Å, with α = 83.9°, β = 89.5° and γ = 68.2°.

The force constants come from moving each of the 26 atoms of the primitive cell by ±0.02 Å along three axes, in a supercell of 260 atoms whose shortest repeat is 18.9 Å. On a mesh of 12×10×4 wave vectors, which avoids Γ, the frequencies reach 19.50 THz and average 6.94 THz. The lowest is 0.15 THz, so none is imaginary.

The harmonic modes give the following.

| T (K) | Heat capacity at a fixed cell (J/(K mol of atoms)) | Vibrational entropy (J/(K mol of atoms)) |
| --- | --- | --- |
| 50 | 4.97 | 2.56 |
| 100 | 12.22 | 8.34 |
| 150 | 16.85 | 14.26 |
| 200 | 19.51 | 19.51 |
| 250 | 21.10 | 24.04 |
| 300 | 22.11 | 27.99 |
| 350 | 22.77 | 31.45 |
| 400 | 23.24 | 34.52 |
| 450 | 23.57 | 37.28 |
| 500 | 23.81 | 39.77 |
| 600 | 24.14 | 44.15 |
| 700 | 24.35 | 47.89 |
| 800 | 24.48 | 51.15 |
| 900 | 24.58 | 54.04 |
| 1000 | 24.65 | 56.63 |

As a test, six supercells were drawn from the harmonic phonons' own distribution of displacements, with zero-point motion. This is the rms force that the harmonic constants miss in them, as a share of the whole, at the first of 100, 300 and 600 K where it passes 40%. A large share need not shift an element's mean frequency much.

| T (K) | All atoms of S39 | O | Na | Cl | Cr |
| --- | --- | --- | --- | --- | --- |
| 600 | 31% | 29% | 57% | 30% | 29% |

Polymorph S39's thermal expansion couldn't be calculated. To first order, warming to 300 K would strain it by 0.5% in the mean and 3.2% along one direction, and that theory is used only up to 1.7% and 3%. The potential has no spins, so magnetic order, its heat capacity and its coupling to the lattice are left out. For Na in S39 57% of the rms force isn't harmonic at 600 K, so that element's motion is rough from there. No separate long-range electric term is added to the phonons, so the splitting of longitudinal from transverse optical modes is missing at Γ and rough near it. Values above room temperature assume that the phase survives.
